# Phonons of TiN in DFT: K2Ti3Al4SN8

Calculated with VASP (r²SCAN+rVV10) and phonopy.

## The displacements

| Run | Atom | Displacement (Å) | Energy above the undisplaced cell (meV) | Restoring force over displacement (eV/Å²) | Electronic steps |
| --- | --- | --- | --- | --- | --- |
| 1 | N 1 | 0.0000 0.0141 0.0141 | 2.99 | 15.062 | 20 |
| 2 | Ti 28 | 0.0000 0.0141 0.0141 | 2.35 | 11.983 | 20 |
| 3 | N 1 | 0.0000 −0.0141 −0.0141 | 2.99 | 15.066 | 20 |
| 4 | Ti 28 | 0.0000 −0.0141 −0.0141 | 2.35 | 11.999 | 20 |

## The run that the report quotes

```
DAV:  14    -0.754705662878E+03   -0.41315E-04   -0.40848E-04  8496   0.273E-02    0.241E-03
DAV:  15    -0.754705685110E+03   -0.22232E-04   -0.22172E-04  8488   0.251E-02    0.229E-03
DAV:  16    -0.754705697353E+03   -0.12243E-04   -0.12495E-04  8496   0.168E-02    0.219E-03
DAV:  17    -0.754705703149E+03   -0.57957E-05   -0.69806E-05  8488   0.164E-02    0.149E-03
DAV:  18    -0.754705707479E+03   -0.43303E-05   -0.39807E-05  8496   0.127E-02    0.137E-03
DAV:  19    -0.754705709715E+03   -0.22362E-05   -0.22369E-05  8496   0.106E-02    0.126E-03
DAV:  20    -0.754705711024E+03   -0.13081E-05   -0.12871E-05  8472   0.923E-03
   1 F= -.75470571E+03 E0= -.75464732E+03  d E =-.116789E+00
```

```
  FREE ENERGIE OF THE ION-ELECTRON SYSTEM (eV)
  ---------------------------------------------------
  free  energy   TOTEN  =      -754.70571102 eV

  energy  without entropy=     -754.58892251  energy(sigma->0) =     -754.64731677
 POSITION                                       TOTAL-FORCE (eV/Angst)
 -----------------------------------------------------------------------------------
      2.11220      2.09806      2.09806         0.000000      0.213059      0.213059
      2.11220      4.22440      4.22440         0.000000     -0.005855     -0.005855
      2.11220      6.33661      6.33661         0.000000     -0.006876     -0.006876
      4.22440      2.11220      4.22440        -0.003489     -0.000261     -0.002846
      4.22440      4.22440      6.33661        -0.000038     -0.001258     -0.001275
      4.22440      6.33661      8.44881         0.003572     -0.002879     -0.000198
      6.33661      2.11220      6.33661        -0.003572     -0.000198     -0.002879
      6.33661      4.22440      8.44881         0.003489     -0.002846     -0.000261
      6.33661      6.33661     10.56101         0.000038     -0.001275     -0.001258
      4.22440      4.22440      2.11220        -0.003489     -0.002846     -0.000261
      4.22440      6.33661      4.22440        -0.000038     -0.001275     -0.001258
      4.22440      8.44881      6.33661         0.003572     -0.000198     -0.002879
      6.33661      4.22440      4.22440        -0.001977      0.000636      0.000636
      6.33661      6.33661      6.33661         0.001829      0.000611      0.000611
      6.33661      8.44881      8.44881        -0.000205     -0.001684     -0.001684
      8.44881      4.22440      6.33661         0.000000      0.000407      0.000837
      8.44881      6.33661      8.44881        -0.000000     -0.010442     -0.001512
      8.44881      8.44881     10.56101         0.000000     -0.001933     -0.010401
      6.33661      6.33661      2.11220        -0.003572     -0.002879     -0.000198
      6.33661      8.44881      4.22440         0.003489     -0.000261     -0.002846
      6.33661     10.56101      6.33661         0.000038     -0.001258     -0.001275
      8.44881      6.33661      4.22440         0.000000      0.000837      0.000407
      8.44881      8.44881      6.33661        -0.000000     -0.001512     -0.010442
      8.44881     10.56101      8.44881        -0.000000     -0.010401     -0.001933
     10.56101      6.33661      6.33661        -0.001829      0.000611      0.000611
     10.56101      8.44881      8.44881         0.000205     -0.001684     -0.001684
     10.56101     10.56101     10.56101         0.001977      0.000636      0.000636
      4.22440      4.22440      4.22440        -0.001191     -0.001590     -0.001590
      4.22440      6.33661      6.33661         0.001346     -0.001932     -0.001932
      4.22440      2.11220      2.11220         0.000999     -0.006793     -0.006793
      6.33661      4.22440      6.33661        -0.000027     -0.000462     -0.000437
      6.33661      6.33661      8.44881         0.003189     -0.005310      0.000865
      6.33661      2.11220      4.22440        -0.003438      0.000709     -0.005335
      2.11220      4.22440      2.11220         0.000000     -0.041885     -0.007162
      2.11220      6.33661      4.22440         0.000000     -0.008637     -0.008743
      2.11220      2.11220      0.00000        -0.000000     -0.006540     -0.047648
      6.33661      6.33661      4.22440        -0.000027     -0.000437     -0.000462
      6.33661      8.44881      6.33661         0.003189      0.000865     -0.005310
      6.33661      4.22440      2.11220        -0.003438     -0.005335      0.000709
      8.44881      6.33661      6.33661         0.000000     -0.002041     -0.002041
      8.44881      8.44881      8.44881         0.000000      0.006165      0.006165
      8.44881      4.22440      4.22440         0.000000     -0.001920     -0.001920
      4.22440      6.33661      2.11220        -0.003189     -0.005310      0.000865
      4.22440      8.44881      4.22440         0.003438      0.000709     -0.005335
      4.22440      4.22440      0.00000         0.000027     -0.000462     -0.000437
      2.11220      2.11220      4.22440        -0.000000     -0.007162     -0.041885
      2.11220      4.22440      6.33661         0.000000     -0.008743     -0.008637
      2.11220      0.00000      2.11220         0.000000     -0.047648     -0.006540
      4.22440      2.11220      6.33661        -0.003189      0.000865     -0.005310
      4.22440      4.22440      8.44881         0.003438     -0.005335      0.000709
      4.22440      0.00000      4.22440         0.000027     -0.000437     -0.000462
      0.00000      2.11220      2.11220        -0.000999     -0.006793     -0.006793
      0.00000      4.22440      4.22440         0.001191     -0.001590     -0.001590
      0.00000      0.00000      0.00000        -0.001346     -0.001932     -0.001932
 -----------------------------------------------------------------------------------
    total drift:                               -0.000000     -0.001521     -0.001522
```

## Frequencies at the wave vectors that the supercell holds, in THz

(0.333, −0.333, 0.000): 5.98 7.04 8.79 16.21 16.68 16.97

(0.000, 0.000, 0.333): 5.98 5.98 9.79 16.36 16.36 17.62

(−0.333, 0.000, −0.333): 6.90 7.22 7.22 15.99 15.99 17.01
